# Carrier masses: CsAlSnAs2, polymorph F2

The nominal charges in CsAlSnAs2 are Cs +1, Al +3, Sn +2 and As -3.

Band edges (VASP, r²SCAN without spin–orbit coupling; interpolated by BoltzTraP2)
| State | Share that it stands for at 300 K | k-points | Valence top (eV) | Conduction bottom (eV) | Gap (eV) | Fit's miss at held-out points (meV) |
| --- | --- | --- | --- | --- | --- | --- |
| F2-1 | 0.44 | 184 | 3.122 | 4.250 | 1.128 | 1.1 |
| F2-5 | 0.52 | 230 | 3.134 | 4.247 | 1.113 | 1.5 |

Effective masses at 300 K and a net doping of 10¹⁷ per cm³, in mₑ (BoltzTraP2; the conductivity mass is the harmonic mean of three perpendicular axes; k and [u v w], a lattice direction within 8°, refer to the cell that was run, which may be oblique and unlike the conventional one, and directions in round brackets are Cartesian in its frame; ± is the largest change with a tenth of the k-points left out)
| State | Carriers | Edge's character in the run that relaxed the cell | Edge at k | Valleys there, with spin | Band's width (eV) | Conductivity mass | Lightest | Heaviest | Density-of-states mass |
| --- | --- | --- | --- | --- | --- | --- | --- | --- | --- |
| F2-1 | holes | As p 65%, Sn p 21% | (0, 0.5, 0.5) | 2 | 1.29 | 0.460 ± 0.003 | 0.19 along [0 −1 −1] | 3.2 along (0.76, 0.00, −0.65) | 0.88 |
| F2-1 | electrons | As s 30%, Sn p 29% | (0, 0.5, 0.5) | 2 | 0.85 | 0.279 ± 0.001 | 0.18 along [−1 0 0] | 1.6 along (0.76, 0.00, −0.65) | 0.42 |
| F2-5 | holes | As p 65%, Sn p 21% | (0, 0.5, 0.5) | 2 | 0.63 | 0.520 ± 0.002 | 0.23 along [1 2 2] | 2.6 along [−1 2 −2] | 0.89 |
| F2-5 | electrons | As s 31%, Sn p 25% | (0, 0.5, 0.5) | 2 | 0.75 | 0.274 ± 0.001 | 0.17 along [1 0 0] | 1.6 along [−1 2 −2] | 0.40 |

The undoped crystal, with the gap for atoms at rest widened by 0.50 eV, as the dielectric-dependent hybrid of r²SCAN widens it
| State | T (K) | Gap (eV) | N_c (per cm³) | N_v (per cm³) | Carriers of each kind (per cm³) |
| --- | --- | --- | --- | --- | --- |
| F2-1 | 300 | 1.63 | 6.8×10¹⁸ | 2.1×10¹⁹ | 2.7×10⁵ |
| F2-1 | 600 | 1.63 | 2.1×10¹⁹ | 6.2×10¹⁹ | 5.4×10¹² |
| F2-1 | 900 | 1.63 | 4.9×10¹⁹ | 1.3×10²⁰ | 2.2×10¹⁵ |
| F2-5 | 300 | 1.61 | 6.5×10¹⁸ | 2.1×10¹⁹ | 3.2×10⁵ |
| F2-5 | 600 | 1.61 | 2.0×10¹⁹ | 6.2×10¹⁹ | 5.9×10¹² |
| F2-5 | 900 | 1.61 | 4.7×10¹⁹ | 1.3×10²⁰ | 2.3×10¹⁵ |

The doped crystal at 300 K with one time between collisions (none for a conductivity mass over 3, and no Hall factor across an axis with such a mass)
| State | Carriers | Hall factor at 10¹⁷, for a field along the lightest, middle and heaviest axes |
| --- | --- | --- |
| F2-1 | holes | none, none, 0.99 |
| F2-1 | electrons | 1.00, 0.99, 1.00 |
| F2-5 | holes | 0.98, 0.94, 0.98 |
| F2-5 | electrons | 0.98, 1.00, 1.00 |

Means over the polymorph's orderings, by the shares that they stand for at 300 K
| Quantity | Mean | Least | Most | Share covered |
| --- | --- | --- | --- | --- |
| Holes' conductivity mass (mₑ) | 0.493 ± 0.002 | 0.460 | 0.520 | 0.96 |
| Electrons' conductivity mass (mₑ) | 0.276 ± 0.001 | 0.274 | 0.279 | 0.96 |

No mobility from the Boltzmann equation
For holes and electrons in F2-1 and F2-5: It would need the static permittivity and the elastic constants of each such cell from DFT.

Wall time and hardware
VASP, r²SCAN, the density and the bands at 184 k-points, with their fit; 20 atoms; 3224 s on 16 CPUs (AMD EPYC)
BoltzTraP2, four fits of the bands with their transport sums; 20 atoms; 19 s on 4 CPUs (AMD EPYC)
BoltzTraP2, one fit with the sums for the Hall factor; 20 atoms; 6 s on 16 CPUs (Intel Xeon)
